# HSE06 in a strained film for F1-1: Au5I4Cl

Its self-consistent runs, the preliminary ones and those for corrections included. Energies and band edges depend on the cutoff and k-points, and different programs and functionals share no zero. A gap that is reported also takes in k-points off these meshes
| Program | Functional | Cutoff (eV) | Cell | Å³/atom | k-points | Energy (eV) | Band edges on its mesh (eV) | Pressure (GPa) | Largest force (eV/Å) |
| --- | --- | --- | --- | --- | --- | --- | --- | --- | --- |
| Our DFT code | r2scan+rvv10 | 500 | Au20I16Cl4 | 31.062 | 20 | −387958.84807 | 8.0657 9.8247 | −0.202 | 0.0008 |
| Our DFT code | r2scan+rvv10 | 500 | Au20I16Cl4 | 31.374 | 20 | −387958.81777 | 7.9127 9.7186 | −0.359 | 0.0012 |
| Our DFT code | r2scan+rvv10 | 500 | Au20I16Cl4 | 31.374 | 20 | −387958.81928 | 7.9093 9.7145 | −0.348 | 0.0005 |
| Our DFT code | r2scan+rvv10 | 500 | Au20I16Cl4 | 31.374 | 20 | −387958.83387 | 7.9187 9.6800 | −0.340 | 0.0007 |
| Our DFT code | r2scan+rvv10 | 500 | Au20I16Cl4 | 31.062 | 20 | −387958.84282 | 8.0653 9.8150 | −0.199 | 0.0011 |
| Our DFT code | r2scan+rvv10 | 500 | Au20I16Cl4 | 31.062 | 20 | −387958.84123 | 8.0660 9.8211 | −0.198 | 0.0006 |
| Our DFT code | r2scan+rvv10 | 500 | Au20I16Cl4 | 31.062 | 20 | −387958.84165 | 8.0692 9.8245 | −0.208 | 0.0010 |
| Our DFT code | r2scan+rvv10 | 500 | Au20I16Cl4 | 30.931 | 20 | −387958.86020 | 8.1358 9.8488 | −0.125 | 0.0006 |
| Our DFT code | r2scan+rvv10 | 500 | Au20I16Cl4 | 31.193 | 20 | −387958.82702 | 7.9955 9.8005 | −0.273 | 0.0009 |
| Our DFT code | hse06 | 500 | Au20I16Cl4 | 31.062 | 3 | −387651.46225 | 7.7286 10.0887 |  |  |
| Our DFT code | r2scan+rvv10 | 500 | Au20I16Cl4 | 30.931 | 7 | −387958.86132 | 8.1360 9.8717 |  |  |
| Our DFT code | r2scan+rvv10 | 500 | Au20I16Cl4 | 31.062 | 7 | −387958.84930 | 8.0659 9.8471 |  |  |
| Our DFT code | r2scan+rvv10 | 500 | Au20I16Cl4 | 31.193 | 7 | −387958.82823 | 7.9956 9.8223 |  |  |
| Our DFT code | hse06 | 500 | Au20I16Cl4 | 30.931 | 3 | −387651.35134 | 7.7986 10.1035 |  |  |
| Our DFT code | hse06 | 500 | Au20I16Cl4 | 31.062 | 3 | −387651.45922 | 7.7267 10.0839 |  |  |
| Our DFT code | hse06 | 500 | Au20I16Cl4 | 31.193 | 3 | −387651.55671 | 7.6546 10.0645 |  |  |
